# Inelastic neutron scattering: NaCr3Cl8O, polymorph S83

The nominal charges in NaCr3Cl8O are Na +1, Cr +3, Cl -1 and O -2.

Inelastic neutron scattering of polymorph S83: peaks of a powder's coherent one-phonon spectrum at 20 K, from the learned potential's phonons, averaged over Q from 2 to 10 1/Å
A peak is a bin, 1.05 meV wide, that stands over three combined standard errors above the dip between it and any higher one. The search starts after the first bin that lies wholly above 0.1 THz, and at most the ten highest are listed.
| Energy (meV) | THz | S (fm² per meV and atom) | Standard error of S over ten batches of directions |
| --- | --- | --- | --- |
| 6.8 | 1.65 | 0.3247 | ±0.0168 |
| 15.2 | 3.67 | 0.3251 | ±0.0037 |
| 22.5 | 5.44 | 0.1416 | ±0.0045 |
| 31.9 | 7.72 | 0.2549 | ±0.0059 |
| 38.2 | 9.24 | 0.1280 | ±0.0025 |
| 41.3 | 10.00 | 0.0391 | ±0.0010 |
| 45.5 | 11.01 | 0.0407 | ±0.0012 |
| 64.4 | 15.57 | 0.0252 | ±0.0008 |
| 73.8 | 17.85 | 0.0161 | ±0.0006 |
| 80.1 | 19.36 | 0.0128 | ±0.0004 |

Limits and warnings
The bars cover the sampling alone. Incoherent scattering, absorption, scattering by several phonons and the modes' widths are left out, as is which Q and E an instrument can reach.
With the force constants interpolated between the supercell's own wave vectors, S83 has imaginary modes down to 0.08i THz, which are left out of any sum that meets them. At q = (0, 1/8, 0) in the conventional cell's reciprocal axes, interpolation gives 0.08i THz, and a supercell that holds that wave vector gives 0.21 THz. So that mode is an artefact of the interpolation.
For Na in S83 43% of the rms force isn't harmonic at 300 K, so that element's motion is rough from there.
No separate long-range electric term is added to the phonons, so the splitting of longitudinal from transverse optical modes is missing at Γ and rough near it.
The potential has no spins, and magnetic scattering is left out.

Wall time and hardware
The phonons, the pair distributions and the neutron spectra together, in the learned potential, for S83 (26 atoms in the cell): 10 s on one H100 and 20 CPU cores, both shared with up to five other calculations.
